# Optical properties: Sc2Ti3Si3H30, polymorph F3

The nominal charges in Sc2Ti3Si3H30 are Sc +3, Ti +4, Si +4 and H -1.

Optical properties of Sc2Ti3Si3H30 in polymorph F3
Structure: F3-1 (P1), 38 atoms, standing for 100% of the weight at 300 K
That share includes any other orderings that were assigned to it
Method: independent electrons in r²SCAN+rVV10, with an assumed damping of 0.1 eV
Left out: excitons, local fields (not in the ±; a field response has them), transitions that need a phonon, spin–orbit coupling in the spectrum, bands over 22 eV up, off-diagonal parts between bands


VASP, squared plasma energy along x, y, z (eV²; no gap; filling smeared by 0.2 eV; no spin)
15×10×2: 4.721, 0.776, 0.000
16×10×2: 4.765, 0.777, 0.000
17×11×2: 4.693, 0.780, 0.000
mean: 4.726, 0.778, 0.000
used in its place: principal plasma energies from a separate interpolation of the bands in BoltzTraP2 (their errors aren't in the ± below), along their own axes: under 0.01 eV along (0.00, 0.00, 1.00), 0.814 eV along (0.01, 1.00, 0.00) and 2.259 eV along (1.00, -0.01, 0.00)
no free electrons' plasma edge (ε₁ is already positive at 0.1 eV) along: z

First and highest prominent peaks of the mean ε₂ between bands from 0.3 to 10 eV
0.60 eV: 15.49

Highest prominent peak of the loss function below 22 eV
16.6 eV: 1.50

Colour of reflected daylight (CIELAB)
L* 58, a* 3, b* 1

Values (of the mean spectrum of three close k-meshes; ± is their scatter, and at least the last digit; the count along a₃ wasn't varied)
Plasma energy of the free electrons, as a root mean square (eV): 1.39
Least principal plasma energy (eV): 0.00
Greatest principal plasma energy (eV): 2.26
Plasma edge along x, where ε₁ first rises through zero (eV): 1.29 ± 0.01
Plasma edge along y, where ε₁ first rises through zero (eV): 0.14 ± 0.01
Reflectance at 193 nm (%): 20.2 ± 0.1
Reflectance at 450 nm (%): 25.5 ± 0.2
Reflectance at 589 nm (%): 26.7 ± 0.1
Reflectance at 1550 nm (%): 48.9 ± 0.1

Wall time and hardware
Rough PBE steps, only to start the orbitals (for the spectrum), in VASP at 600 eV, 38 atoms of F3-1 (P1), 72 k-points, 86 bands: 612 s on 16 CPU cores (Intel(R) Xeon(R) Processor @ 2.80GHz)
r²SCAN+rVV10, self-consistent (for the spectrum), in VASP at 600 eV, 38 atoms of F3-1 (P1), 72 k-points, 86 bands: 1198 s on 16 CPU cores (Intel(R) Xeon(R) Processor @ 2.80GHz)
r²SCAN+rVV10, dielectric function at the held density (for the spectrum), in VASP at 600 eV, 38 atoms of F3-1 (P1), 152 k-points, 192 bands: 2248 s on 16 CPU cores (Intel(R) Xeon(R) Processor @ 2.80GHz)
r²SCAN+rVV10, dielectric function at the held density (for the spectrum), in VASP at 600 eV, 38 atoms of F3-1 (P1), 164 k-points, 192 bands: 2408 s on 16 CPU cores (Intel(R) Xeon(R) Processor @ 2.80GHz)
r²SCAN+rVV10, dielectric function at the held density (for the spectrum), in VASP at 600 eV, 38 atoms of F3-1 (P1), 188 k-points, 192 bands: 2906 s on 16 CPU cores (Intel(R) Xeon(R) Processor @ 2.80GHz)
